# Phonons of TiSi2 in DFT: Sc2Ti3Si3H30

Calculated with VASP (r²SCAN+rVV10) and phonopy.

## The displacements

| Run | Atom | Displacement (Å) | Energy above the undisplaced cell (meV) | Restoring force over displacement (eV/Å²) | Electronic steps |
| --- | --- | --- | --- | --- | --- |
| 1 | Si 1 | −0.0095 0.0121 −0.0128 | 2.22 | 12.047 | 12 |
| 2 | Si 25 | −0.0095 0.0121 −0.0128 | 2.30 | 9.492 | 12 |
| 3 | Ti 49 | −0.0095 0.0121 −0.0128 | 2.45 | 14.015 | 12 |
| 4 | Si 1 | 0.0095 −0.0121 0.0128 | 2.35 | 11.777 | 14 |
| 5 | Si 25 | 0.0095 −0.0121 0.0128 | 1.37 | 9.825 | 14 |
| 6 | Ti 49 | 0.0095 −0.0121 0.0128 | 2.98 | 14.097 | 14 |

## The run that the report quotes

```
DAV:   6    -0.816455190993E+03    0.39038E-02   -0.26350E-02 21144   0.110E+00    0.233E-01
DAV:   7    -0.816456121136E+03   -0.93014E-03   -0.97811E-03 21224   0.409E-01    0.162E-01
DAV:   8    -0.816456146388E+03   -0.25252E-04   -0.22641E-03 20888   0.300E-01    0.877E-02
DAV:   9    -0.816456221601E+03   -0.75213E-04   -0.91532E-04 20856   0.173E-01    0.515E-02
DAV:  10    -0.816456216412E+03    0.51887E-05   -0.21030E-04 20432   0.841E-02    0.271E-02
DAV:  11    -0.816456218379E+03   -0.19667E-05   -0.11326E-04 18696   0.504E-02    0.972E-03
DAV:  12    -0.816456217339E+03    0.10393E-05   -0.21149E-05 11912   0.299E-02
   1 F= -.81645622E+03 E0= -.81640957E+03  d E =-.932959E-01
```

```
  FREE ENERGIE OF THE ION-ELECTRON SYSTEM (eV)
  ---------------------------------------------------
  free  energy   TOTEN  =      -816.45621734 eV

  energy  without entropy=     -816.36292148  energy(sigma->0) =     -816.40956941
 POSITION                                       TOTAL-FORCE (eV/Angst)
 -----------------------------------------------------------------------------------
     -8.81753     -0.77712    -11.58431         0.101644     -0.087360      0.209008
     -5.28482     -0.78922    -11.57152        -0.006115      0.007965      0.001409
     -1.76161     -0.78922    -11.57152        -0.004504      0.009224      0.001700
     -8.80804     -0.78922     -8.01106         0.000048      0.007040     -0.008909
     -5.28482     -0.78922     -8.01106        -0.001609      0.008423     -0.002147
     -1.76161     -0.78922     -8.01106         0.001244      0.009381     -0.001255
     -8.80804     -0.78922     -4.45059        -0.000423      0.009584      0.000445
     -5.28482     -0.78922     -4.45059         0.000065      0.010990      0.000421
     -1.76161     -0.78922     -4.45059        -0.000095      0.010772      0.000426
     -8.80804     -0.78922     -0.89012         0.000308      0.009367     -0.006845
     -5.28482     -0.78922     -0.89012        -0.000458      0.010272      0.000758
     -1.76161     -0.78922     -0.89012        -0.000243      0.011377     -0.000368
     -1.76161      0.78922     -6.23082        -0.000325     -0.009401      0.000366
     -8.80804      0.78922     -6.23082         0.000201     -0.009222      0.000051
     -5.28482      0.78922     -6.23082        -0.000011     -0.009867      0.000021
     -1.76161      0.78922     -2.67035        -0.000383     -0.009391      0.000130
     -8.80804      0.78922     -2.67035         0.000259     -0.010323      0.001021
     -5.28482      0.78922     -2.67035         0.000054     -0.009853      0.000458
     -1.76161      0.78922    -13.35176         0.000194     -0.009982     -0.001245
     -8.80804      0.78922    -13.35176        -0.000676      0.056376     -0.077566
     -5.28482      0.78922    -13.35176         0.001218     -0.010776     -0.001234
     -1.76161      0.78922     -9.79129         0.000692     -0.010977     -0.000319
     -8.80804      0.78922     -9.79129        -0.001319     -0.020738     -0.004984
     -5.28482      0.78922     -9.79129         0.000900     -0.011476     -0.000383
    -12.33126      3.37805     -4.45059        -0.012030     -0.040693      0.001143
     -8.80804      3.37805     -4.45059        -0.008135     -0.047313     -0.000072
     -5.28482      3.37805     -4.45059        -0.005713     -0.046064      0.001349
     -7.04643     -3.35886     -8.01106        -0.006911     -0.045261     -0.001219
     -3.52322     -3.35886     -8.01106        -0.008235     -0.045689     -0.001153
      0.00000     -3.35886     -8.01106        -0.007741     -0.047087      0.000154
     -7.04643     -3.35886     -4.45059        -0.008619     -0.046030     -0.001507
     -3.52322     -3.35886     -4.45059        -0.007422     -0.045004     -0.000125
      0.00000     -3.35886     -4.45059        -0.007779     -0.045731     -0.001519
    -12.33126      3.37805     -8.01106        -0.007886     -0.047695      0.000654
     -8.80804      3.37805     -8.01106        -0.008204     -0.047401      0.000455
     -5.28482      3.37805     -8.01106        -0.006707     -0.049723     -0.000961
     -3.52322      3.35886     -6.23082         0.008731      0.047836      0.001572
    -10.56965      3.35886     -6.23082         0.008375      0.045728      0.000916
     -7.04643      3.35886     -6.23082         0.006668      0.043818      0.001626
      1.76161     -3.37805     -9.79129         0.008605      0.052940     -0.004545
     -5.28482     -3.37805     -9.79129         0.006504      0.049146      0.000625
     -1.76161     -3.37805     -9.79129         0.008819      0.047557     -0.000076
      1.76161     -3.37805     -6.23082         0.007862      0.047204     -0.000381
     -5.28482     -3.37805     -6.23082         0.007595      0.048466     -0.001232
     -1.76161     -3.37805     -6.23082         0.008522      0.047649      0.000158
     -3.52322      3.35886     -9.79129         0.007836      0.047248      0.000456
    -10.56965      3.35886     -9.79129         0.008129      0.048290      0.002102
     -7.04643      3.35886     -9.79129         0.008050      0.047340      0.000604
     -3.52322      1.38578     -4.45059         0.000216      0.023240     -0.001089
    -10.56965      1.38578     -4.45059        -0.000330      0.028384     -0.000879
     -7.04643      1.38578     -4.45059        -0.000440      0.028134     -0.000841
      1.76161     -5.35113     -8.01106        -0.000521      0.028170     -0.000479
     -5.28482     -5.35113     -8.01106         0.000031      0.027430     -0.000526
     -1.76161     -5.35113     -8.01106        -0.000560      0.027482      0.000393
     -3.52322      1.38578    -11.57152        -0.000653      0.028475      0.000510
    -10.56965      1.38578    -11.57152        -0.015302      0.042837     -0.001305
     -7.04643      1.38578    -11.57152        -0.002585      0.030160     -0.001283
     -3.52322      1.38578     -8.01106        -0.000703      0.028503     -0.000846
    -10.56965      1.38578     -8.01106         0.000802      0.028882     -0.000388
     -7.04643      1.38578     -8.01106        -0.000836      0.029762     -0.001296
    -12.33126      5.35113     -6.23082        -0.003277     -0.024795     -0.006259
     -8.80804      5.35113     -6.23082         0.000092     -0.027401      0.000723
     -5.28482      5.35113     -6.23082        -0.034367     -0.033147     -0.037541
     -7.04643     -1.38578     -9.79129        -0.040117     -0.015053     -0.043107
     -3.52322     -1.38578     -9.79129        -0.000030     -0.028138      0.001394
      0.00000     -1.38578     -9.79129         0.005170     -0.022138     -0.014956
     -7.04643     -1.38578     -6.23082         0.000403     -0.029163      0.000122
     -3.52322     -1.38578     -6.23082        -0.000033     -0.029876      0.000827
      0.00000     -1.38578     -6.23082         0.000747     -0.027875     -0.000587
     -7.04643     -1.38578     -2.67035         0.001104     -0.028603     -0.001789
     -3.52322     -1.38578     -2.67035         0.000108     -0.028368     -0.000022
      0.00000     -1.38578     -2.67035         0.000103     -0.027840     -0.000762
 -----------------------------------------------------------------------------------
    total drift:                                0.000359      0.001470     -0.000041
```

## Frequencies at the wave vectors that the supercell holds, in THz

(0.000, 0.250, 0.500): 4.34 4.49 5.33 5.41 7.22 7.24 7.90 8.29 8.74 8.96 9.31 10.17 10.22 10.33 11.35 11.48 12.14 14.32

(−0.333, 0.000, 0.333): 4.52 5.06 6.36 6.46 7.43 8.26 8.35 8.95 8.99 9.13 9.59 10.03 10.61 10.68 10.71 10.94 11.17 13.76

(−0.333, −0.250, −0.167): 4.77 5.14 6.50 6.57 7.32 7.72 8.23 8.50 8.75 8.90 9.24 9.97 10.88 10.95 11.05 11.74 12.14 13.98

(0.333, 0.500, −0.333): 6.05 6.05 6.65 6.65 6.73 6.73 7.78 7.78 7.96 7.96 9.32 9.32 11.33 11.33 12.28 12.28 13.59 13.59

(0.000, 0.500, 0.000): 6.31 6.31 6.73 6.73 7.48 7.48 8.58 8.58 9.34 9.34 9.70 9.70 9.88 9.88 10.71 10.71 13.54 13.54
